# Thermal expansion and heat capacity: SrCuHg3Au2I12, polymorph S5

The nominal charges in SrCuHg3Au2I12 are Sr +2, Cu +2, Hg +2, Au +1 and I -1.

Thermal expansion and heat capacity of polymorph S5, from harmonic phonons in the learned potential
| At 300 K | Value | Error bar | The bar covers |
| --- | --- | --- | --- |
| Volume expansion, first order (10⁻⁶/K) | 87.8 | ±15.4 | supercell, mesh and strain; the two theories |
| Volume expansion, quasi-harmonic over volume (10⁻⁶/K) | 74.9 | ±16.9 | the two theories; the fit's range |
| Grüneisen parameter, αBV/Cv | 0.88 | ±0.16 | supercell, mesh and strain; the two theories |
| Cp (J/(K mol of atoms)) | 25.22 | ±0.28 | supercell, mesh and strain; the expansion's bar |
| Vibrational entropy (J/(K mol of atoms)) | 54.57 | ±0.01 | supercell, mesh and strain |
| Static bulk modulus (GPa) | 10.9 | ±0.2 | supercell, mesh and strain |
| Bulk modulus, quasi-harmonic over volume (GPa) | 10.5 | ±0.9 | the fit's range |
| Cp (J/(g K)) | 0.179 | ±0.002 | supercell, mesh and strain; the expansion's bar |
| Debye temperature of the hot limit, from the mean square frequency (K) | 176 | not calculated | nothing |

Linear expansion of S5 at 300 K, to first order (10⁻⁶/K)
| Run | Along a | Along b | Along c | Least principal value | Middle | Greatest |
| --- | --- | --- | --- | --- | --- | --- |
| Main | 18.0 | 30.4 | 47.2 | −14.3 | 29.9 | 72.2 |
| Repeated with other settings | 16.3 | 28.8 | 32.7 | 14.6 | 29.5 | 35.4 |

Against temperature
| T (K) | Volume expansion, first order (10⁻⁶/K) | Volume expansion, quasi-harmonic over volume (10⁻⁶/K) | Cp, first order (J/(g K)) | Bulk modulus, quasi-harmonic over volume (GPa) |
| --- | --- | --- | --- | --- |
| 100 | 82.3 | 80.0 | 0.156 | 10.7 |
| 200 | 86.9 | 79.6 | 0.174 | 10.6 |
| 300 | 87.8 | 74.9 | 0.179 | 10.5 |
| 400 | 88.2 | 69.1 | 0.183 | 10.6 |

Sources of the error bar on the first-order volume expansion of S5, added in quadrature
| Source | Arithmetic | Change (10⁻⁶/K) |
| --- | --- | --- |
| supercell, mesh and strain | 79.50 − 87.84 | −8.34 |
| the two theories | 74.88 − 87.84 | −12.96 |

Limits and warnings
No bar covers anharmonicity beyond the quasi-harmonic level or the functional's error. Over all directions, the two runs' linear expansions of S5 differ by up to 50.3 × 10⁻⁶/K, or 58% of the range of the main run's principal values, so the anisotropy isn't resolved.
In S5 54% of the rms force at 600 K isn't harmonic, so its values at that temperature and above are rough.
For Hg in S5 50% of the rms force isn't harmonic at 300 K, so that element's motion is rough from there.
No separate long-range electric term is added to the phonons, so the splitting of longitudinal from transverse optical modes is missing at Γ and rough near it.
Values above room temperature assume that the phase survives.

Wall time and hardware
The relaxation and the phonons at rest, under strain and at each volume, with their tests, in the learned potential, for S5 (38 atoms in the cell): 17 s on one H100 and 20 CPU cores, both shared with up to five other calculations.


The route over volume fits a parabola to the phonons' free energy and entropy. On the same volumes, other polynomials give:
| T (K) | Fit | Volume expansion (10⁻⁶/K) | Bulk modulus (GPa) |
| --- | --- | --- | --- |
| 300 | Parabola, as above | 74.9 | 10.5 |
| 300 | Cubic | 128.1 | 6.7 |
| 300 | Quartic | 99.7 | 8.5 |
So these quasi-harmonic values hang on the fit's order, which no bar covers. The higher orders also follow the noise more, so they
  don't replace the parabola's.